# More states and competing phases in DFT: Mg3Ga2B4O12

DFT here is VASP in r²SCAN+rVV10.

Mg2B2O5, as DFT relaxed it:
P-1; a 3.089, b 6.142, c 9.161, α 104.3, β 90.1, γ 92.2
Mg 2i 0.231 0.209 0.853
Mg 2i 0.735 0.374 0.603
B 2i 0.800 0.318 0.143
B 2i 0.834 0.880 0.669
O 2i 0.279 0.907 0.320
O 2i 0.236 0.305 0.447
O 2i 0.938 0.137 0.199
O 2i 0.272 0.725 0.006
O 2i 0.758 0.522 0.242
Mg has 6 O at 1.97–2.21 Å; B has 3 O at 1.34–1.43 Å.

The relaxation of Mg2B2O5 on the coarser k-mesh, printed by the script:
step   energy/eV  volume/Å³  force/(eV/Å)  pressure/GPa  cycles
   1  -155.12258    170.985        0.1139        -1.694       7
   2  -155.14025     168.16        0.0233         0.024       9
   3  -155.14077     168.26        0.0145         0.112       9

VASP's OSZICAR for Mg2B2O5, on the final 8×4×3 k-mesh:
       N       E                     dE             d eps       ncg     rms          rms(c)
DAV:   1    -0.155168385979E+03   -0.15517E+03   -0.24564E+00  8192   0.147E+01    0.122E+00
DAV:   2    -0.155141442292E+03    0.26944E-01   -0.11906E-01  9728   0.320E+00    0.629E-01
DAV:   3    -0.155140936010E+03    0.50628E-03   -0.31013E-02 10312   0.105E+00    0.342E-01
DAV:   4    -0.155141690260E+03   -0.75425E-03   -0.96053E-03 10000   0.971E-01    0.181E-01
DAV:   5    -0.155140837918E+03    0.85234E-03   -0.26584E-03 10000   0.434E-01    0.235E-02
DAV:   6    -0.155140873877E+03   -0.35959E-04   -0.24363E-04  9864   0.927E-02    0.169E-02
DAV:   7    -0.155140874403E+03   -0.52636E-06   -0.45867E-06  6296   0.300E-02
   1 F= -.15514087E+03 E0= -.15514087E+03  d E =-.268918E-19

O, as DFT relaxed it:
C2/m; a 5.628, b 3.272, c 4.215, α 90.0, β 121.6, γ 90.0
O 4i 0.521 0.500 0.156
O–O contacts of 1.21 Å.

The relaxation of O on the coarser k-mesh, printed by the script:
step  energy/eV  volume/Å³  force/(eV/Å)  pressure/GPa  cycles
   1    -11.602     37.096        1.6861          -3.3      19
   2   -11.6032     36.359        1.6812        -3.323      12
   3   -11.6108     32.084        1.4125         -2.62      13
   4  -11.61164     31.813        1.3278         3.004      12
   5  -11.62405     36.474        0.3525        -0.935      14
   6  -11.62739     34.811        0.1658        -0.515      12
   7  -11.62689     31.366        0.0635          0.44      13
   8  -11.63092     33.064        0.2554        -0.515      13
   9  -11.63252     32.194          0.31        -0.506      11
  10  -11.63317      32.34        0.2846         0.635      12
  11  -11.63546     32.888        0.1296        -0.302      12
  12  -11.63578     32.996        0.1049        -0.259      11
  13  -11.63597     33.188        0.0408        -0.013      12
  14  -11.63599     33.132        0.0681        -0.212      12
  15  -11.63602     33.067        0.0033        -0.077      12

VASP's OSZICAR for O, on the final 13×12×9 k-mesh:
       N       E                     dE             d eps       ncg     rms          rms(c)
DAV:   1     0.924235187546E+02    0.92424E+02   -0.59968E+03 53452   0.733E+02
DAV:   2    -0.907791549631E+01   -0.10150E+03   -0.86574E+02 66642   0.289E+02
DAV:   3    -0.157691580353E+02   -0.66912E+01   -0.65895E+01 77135   0.691E+01
DAV:   4    -0.158821616989E+02   -0.11300E+00   -0.11291E+00 70098   0.115E+01
DAV:   5    -0.158847937027E+02   -0.26320E-02   -0.26316E-02 74327   0.192E+00
DAV:   6    -0.158848735420E+02   -0.79839E-04   -0.79832E-04 71868   0.349E-01    0.607E+00
DAV:   7    -0.115517171239E+02    0.43332E+01   -0.76151E-01 62070   0.124E+01    0.411E+00
DAV:   8    -0.116418191329E+02   -0.90102E-01   -0.29687E-01 72993   0.553E+00    0.193E+00
DAV:   9    -0.116138669820E+02    0.27952E-01   -0.87754E-02 82262   0.281E+00    0.983E-01
DAV:  10    -0.116348087841E+02   -0.20942E-01   -0.29323E-02 63256   0.196E+00    0.320E-01
DAV:  11    -0.116356508221E+02   -0.84204E-03   -0.21245E-03 70067   0.524E-01    0.127E-01
DAV:  12    -0.116357506184E+02   -0.99796E-04   -0.32597E-04 62289   0.226E-01    0.687E-02
DAV:  13    -0.116358714025E+02   -0.12078E-03   -0.10593E-04 60684   0.107E-01    0.123E-02
DAV:  14    -0.116358758479E+02   -0.44454E-05   -0.63748E-06 76452   0.201E-02    0.783E-03
DAV:  15    -0.116358775286E+02   -0.16807E-05   -0.58867E-06 61994   0.245E-02    0.395E-03
DAV:  16    -0.116358774535E+02    0.75158E-07   -0.82432E-07 63200   0.829E-03
   1 F= -.11635877E+02 E0= -.11635877E+02  d E =-.857000E-19  mag=     2.0000

GaBO3, as DFT relaxed it:
R-3c; a 4.571, b 4.571, c 14.150, α 90.0, β 90.0, γ 120.0
Ga 6b 0.000 0.000 0.000
B 6a 0.000 0.000 0.250
O 18e 0.000 0.699 0.250
Ga has 6 O at 1.99 Å; B has 3 O at 1.38 Å.

The relaxation of GaBO3 on the coarser k-mesh, printed by the script:
step  energy/eV  volume/Å³  force/(eV/Å)  pressure/GPa  cycles
   1  -95.08805     85.893        0.0493        -1.272      11
   2  -95.09039      85.34        0.0005         0.022      11

VASP's OSZICAR for GaBO3, on the final 7×6×5 k-mesh:
       N       E                     dE             d eps       ncg     rms          rms(c)
DAV:   1    -0.950958228832E+02   -0.95096E+02   -0.22478E+00 15056   0.185E+01    0.219E+00
DAV:   2    -0.950886927950E+02    0.71301E-02   -0.23392E-01 15846   0.724E+00    0.168E+00
DAV:   3    -0.950927867187E+02   -0.40939E-02   -0.40291E-02 19544   0.153E+00    0.145E+00
DAV:   4    -0.950919724702E+02    0.81425E-03   -0.34088E-03 16478   0.501E-01    0.513E-01
DAV:   5    -0.950914241260E+02    0.54834E-03   -0.55628E-04 15860   0.282E-01    0.268E-01
DAV:   6    -0.950899623487E+02    0.14618E-02   -0.15436E-04 17532   0.132E-01    0.384E-01
DAV:   7    -0.950909319275E+02   -0.96958E-03   -0.30651E-05 13420   0.528E-02    0.113E-02
DAV:   8    -0.950909139286E+02    0.17999E-04   -0.21788E-06 10788   0.160E-02    0.191E-03
DAV:   9    -0.950909275906E+02   -0.13662E-04   -0.62721E-07 10308   0.100E-02    0.320E-03
DAV:  10    -0.950909278910E+02   -0.30031E-06   -0.21385E-07 10602   0.586E-03
   1 F= -.95090928E+02 E0= -.95090928E+02  d E =-.548292E-12

MgGaBO4, as DFT relaxed it:
Pnma; a 9.191, b 3.052, c 9.287, α 90.0, β 90.0, γ 90.0
Mg 4c 0.604 0.250 0.814
Ga 4c 0.616 0.250 0.432
B 4c 0.665 0.250 0.129
O 4c 0.009 0.250 0.884
O 4c 0.521 0.250 0.129
O 4c 0.743 0.250 0.999
O 4c 0.742 0.250 0.259
Mg has 6 O at 1.98–2.14 Å; Ga has 6 O at 1.96–2.10 Å; B has 3 O at 1.33–1.40 Å.

The relaxation of MgGaBO4 on the coarser k-mesh, printed by the script:
step   energy/eV  volume/Å³  force/(eV/Å)  pressure/GPa  cycles
   1  -255.10395    263.378        0.1731        -1.418      24
   2  -255.12776    260.502        0.0104        -0.002      12

VASP's OSZICAR for MgGaBO4, on the final 8×3×3 k-mesh:
       N       E                     dE             d eps       ncg     rms          rms(c)
DAV:   1    -0.255161138167E+03   -0.25516E+03   -0.54363E+00  6056   0.178E+01    0.222E+00
DAV:   2    -0.255144251065E+03    0.16887E-01   -0.55535E-01  8272   0.572E+00    0.353E+00
DAV:   3    -0.255151964112E+03   -0.77130E-02   -0.50336E-02  7816   0.129E+00    0.360E+00
DAV:   4    -0.255152356985E+03   -0.39287E-03   -0.52431E-03  8944   0.315E-01    0.415E+00
DAV:   5    -0.255149931005E+03    0.24260E-02   -0.38128E-02  8032   0.151E+00    0.180E+00
DAV:   6    -0.255149511478E+03    0.41953E-03   -0.64414E-03  8960   0.451E-01    0.144E+00
DAV:   7    -0.255148783500E+03    0.72798E-03   -0.12702E-03  9240   0.164E-01    0.999E-01
DAV:   8    -0.255145996201E+03    0.27873E-02   -0.12339E-03  8888   0.152E-01    0.454E-01
DAV:   9    -0.255144935792E+03    0.10604E-02   -0.41977E-04  8504   0.165E-01    0.532E-01
DAV:  10    -0.255145063576E+03   -0.12778E-03   -0.79520E-05  7248   0.820E-02    0.551E-01
DAV:  11    -0.255144982644E+03    0.80933E-04   -0.72427E-04  7992   0.294E-01    0.268E-01
DAV:  12    -0.255145242136E+03   -0.25949E-03   -0.27589E-04  8016   0.116E-01    0.123E-01
DAV:  13    -0.255145460030E+03   -0.21789E-03   -0.15643E-05  4920   0.290E-02    0.939E-02
DAV:  14    -0.255145256733E+03    0.20330E-03   -0.14117E-04  8136   0.117E-01    0.287E-02
DAV:  15    -0.255145292442E+03   -0.35709E-04   -0.17184E-05  4712   0.269E-02    0.186E-02
DAV:  16    -0.255145346320E+03   -0.53878E-04   -0.24519E-06  4224   0.157E-02    0.115E-02
DAV:  17    -0.255145347833E+03   -0.15125E-05   -0.10682E-06  4096   0.116E-02
   1 F= -.25514535E+03 E0= -.25514535E+03  d E =-.136567E-14

Mg4B6O13, as DFT relaxed it:
I-43m; a 7.462, b 7.462, c 7.462, α 90.0, β 90.0, γ 90.0
Mg 8c 0.345 0.345 0.345
B 12d 0.000 0.500 0.250
O 24g 0.584 0.141 0.141
O 2a 0.000 0.000 0.000
Mg has 4 O at 1.95–2.00 Å; B has 4 O at 1.47 Å.

The relaxation of Mg4B6O13 on the coarser k-mesh, printed by the script:
step   energy/eV  volume/Å³  force/(eV/Å)  pressure/GPa  cycles
   1  -199.57505     209.47        0.1295         -0.92       8
   2  -199.58886    207.777        0.0166        -0.001       9

VASP's OSZICAR for Mg4B6O13, on the final 5×5×5 k-mesh:
       N       E                     dE             d eps       ncg     rms          rms(c)
DAV:   1    -0.199618499094E+03   -0.19962E+03   -0.39397E+00  2200   0.165E+01    0.141E+00
DAV:   2    -0.199590274949E+03    0.28224E-01   -0.10053E-01  2424   0.229E+00    0.786E-01
DAV:   3    -0.199589459212E+03    0.81574E-03   -0.54539E-02  2568   0.121E+00    0.375E-01
DAV:   4    -0.199588540117E+03    0.91909E-03   -0.50952E-03  2552   0.571E-01    0.181E-01
DAV:   5    -0.199588739273E+03   -0.19916E-03   -0.62941E-04  2176   0.176E-01    0.338E-02
DAV:   6    -0.199588760459E+03   -0.21187E-04   -0.21780E-04  2560   0.109E-01    0.226E-02
DAV:   7    -0.199588750002E+03    0.10458E-04   -0.34036E-05  2024   0.444E-02    0.470E-03
DAV:   8    -0.199588749741E+03    0.26028E-06   -0.27493E-06  1280   0.131E-02
   1 F= -.19958875E+03 E0= -.19958875E+03  d E =-.420264E-25

Mg2GaBO5, as DFT relaxed it:
Pbam; a 9.197, b 12.217, c 2.962, α 90.0, β 90.0, γ 90.0
Mg 4h 0.501 0.781 0.500
Mg 2b 0.500 0.500 0.500
Mg 2c 0.000 0.500 0.000
Ga 4g 0.739 0.616 0.000
B 4g 0.772 0.860 0.000
O 4g 0.650 0.457 0.000
O 4h 0.609 0.643 0.500
O 4g 0.623 0.858 0.000
O 4h 0.880 0.577 0.500
O 4g 0.849 0.762 0.000
Mg has 6 O at 1.96–2.11 Å; Ga has 6 O at 1.93–2.11 Å; B has 3 O at 1.37–1.39 Å.

The relaxation of Mg2GaBO5 on the coarser k-mesh, printed by the script:
step   energy/eV  volume/Å³  force/(eV/Å)  pressure/GPa  cycles
   1  -319.79868     336.31        0.2358        -1.563      26
   2  -319.82777    332.789        0.0134         0.018      10

VASP's OSZICAR for Mg2GaBO5, on the final 8×3×2 k-mesh:
       N       E                     dE             d eps       ncg     rms          rms(c)
DAV:   1    -0.319914288983E+03   -0.31991E+03   -0.64200E+00  7408   0.168E+01    0.241E+00
DAV:   2    -0.319881493351E+03    0.32796E-01   -0.54337E-01 10016   0.465E+00    0.351E+00
DAV:   3    -0.319888668547E+03   -0.71752E-02   -0.44708E-02  9384   0.992E-01    0.369E+00
DAV:   4    -0.319886889567E+03    0.17790E-02   -0.12339E-02 10464   0.968E-01    0.547E+00
DAV:   5    -0.319885816161E+03    0.10734E-02   -0.18549E-01  9752   0.360E+00    0.540E+00
DAV:   6    -0.319878402911E+03    0.74132E-02   -0.19902E-02  9176   0.105E+00    0.368E+00
DAV:   7    -0.319877703817E+03    0.69909E-03   -0.46255E-03 11032   0.297E-01    0.276E+00
DAV:   8    -0.319877597579E+03    0.10624E-03   -0.40049E-04  9032   0.113E-01    0.242E+00
DAV:   9    -0.319878209453E+03   -0.61187E-03   -0.58053E-04  9784   0.210E-01    0.151E+00
DAV:  10    -0.319874974086E+03    0.32354E-02   -0.41113E-04 10272   0.188E-01    0.256E+00
DAV:  11    -0.319874937564E+03    0.36521E-04   -0.43268E-03  9848   0.565E-01    0.154E+00
DAV:  12    -0.319877055137E+03   -0.21176E-02   -0.62930E-04  9344   0.183E-01    0.671E-01
DAV:  13    -0.319877989511E+03   -0.93437E-03   -0.32156E-04  9648   0.125E-01    0.260E-01
DAV:  14    -0.319878283472E+03   -0.29396E-03   -0.11467E-04  8496   0.673E-02    0.125E-01
DAV:  15    -0.319878648239E+03   -0.36477E-03   -0.17558E-05  5592   0.306E-02    0.290E-02
DAV:  16    -0.319878613930E+03    0.34309E-04   -0.48309E-06  4952   0.203E-02    0.156E-02
DAV:  17    -0.319878599835E+03    0.14095E-04   -0.27843E-06  4928   0.121E-02    0.610E-03
DAV:  18    -0.319878594168E+03    0.56668E-05   -0.11768E-06  4824   0.701E-03
   1 F= -.31987859E+03 E0= -.31987859E+03  d E =-.368588E-22

Mg3B2O6, as DFT relaxed it:
Pnnm; a 4.484, b 5.362, c 8.371, α 90.0, β 90.0, γ 90.0
Mg 4f 0.000 0.500 0.813
Mg 2a 0.500 0.500 0.500
B 4g 0.047 0.244 0.500
O 8h 0.297 0.796 0.140
O 4g 0.251 0.321 0.000
Mg has 6 O at 2.04–2.15 Å; B has 3 O at 1.37–1.39 Å.

The relaxation of Mg3B2O6 on the coarser k-mesh, printed by the script:
step   energy/eV  volume/Å³  force/(eV/Å)  pressure/GPa  cycles
   1  -187.17438    203.967        0.0909        -1.518       8
   2  -187.19239    201.275        0.0124         0.006       9

VASP's OSZICAR for Mg3B2O6, on the final 5×5×3 k-mesh:
       N       E                     dE             d eps       ncg     rms          rms(c)
DAV:   1    -0.187196968993E+03   -0.18720E+03   -0.33197E+00  3488   0.168E+01    0.116E+00
DAV:   2    -0.187196248192E+03    0.72080E-03   -0.81256E-02  4248   0.236E+00    0.666E-01
DAV:   3    -0.187194128519E+03    0.21197E-02   -0.17844E-02  4456   0.807E-01    0.235E-01
DAV:   4    -0.187193758067E+03    0.37045E-03   -0.84221E-04  4328   0.338E-01    0.127E-01
DAV:   5    -0.187193657350E+03    0.10072E-03   -0.11849E-03  4304   0.313E-01    0.300E-02
DAV:   6    -0.187193644829E+03    0.12520E-04   -0.15058E-04  4344   0.154E-01    0.164E-02
DAV:   7    -0.187193650314E+03   -0.54844E-05   -0.21725E-05  3136   0.387E-02
   1 F= -.18719365E+03 E0= -.18719365E+03  d E =-.357872E-23

MgB2O4, as DFT relaxed it:
C2/c; a 9.233, b 5.566, c 4.435, α 90.0, β 108.2, γ 90.0
Mg 4e 0.000 0.666 0.750
B 8f 0.313 0.608 0.623
O 8f 0.858 0.350 0.523
O 8f 0.639 0.588 0.536
Mg has 6 O at 2.03–2.24 Å; B has 4 O at 1.44–1.52 Å.

The relaxation of MgB2O4 on the coarser k-mesh, printed by the script:
step   energy/eV  volume/Å³  force/(eV/Å)  pressure/GPa  cycles
   1   -122.2102    109.685        0.1568        -1.263       8
   2  -122.22272     108.31         0.025        -0.028      10
   3  -122.22283    108.231        0.0018         0.047      10

VASP's OSZICAR for MgB2O4, on the final 6×5×5 k-mesh:
       N       E                     dE             d eps       ncg     rms          rms(c)
DAV:   1    -0.122228603741E+03   -0.12223E+03   -0.26369E+00  6448   0.186E+01    0.111E+00
DAV:   2    -0.122222999753E+03    0.56040E-02   -0.87212E-02  6928   0.270E+00    0.635E-01
DAV:   3    -0.122223099143E+03   -0.99389E-04   -0.20133E-02  7752   0.106E+00    0.200E-01
DAV:   4    -0.122222975805E+03    0.12334E-03   -0.92385E-04  7944   0.305E-01    0.142E-01
DAV:   5    -0.122222878119E+03    0.97686E-04   -0.96041E-04  7792   0.315E-01    0.227E-02
DAV:   6    -0.122222882862E+03   -0.47432E-05   -0.58271E-05  7680   0.677E-02    0.149E-02
DAV:   7    -0.122222884690E+03   -0.18271E-05   -0.66157E-06  5088   0.290E-02
   1 F= -.12222288E+03 E0= -.12222288E+03  d E =-.138881E-17
